# A search for the easiest hydrolysis for F2-1: K2Na5Li19Cu4Ag2Cl32

Its self-consistent runs, the preliminary ones and those for corrections included. Energies and band edges depend on the cutoff and k-points, and different programs and functionals share no zero
| Program | Functional | Cutoff (eV) | Cell | Å³/atom | k-points | Energy (eV) | Pressure (GPa) | Largest force (eV/Å) |
| --- | --- | --- | --- | --- | --- | --- | --- | --- |
| VASP | r2scan+rvv10 (spin) | 500 | Ag1Cl1 | 21.444 | 10 | −25.80402 |  | 0.0000 |
| VASP | r2scan+rvv10 | 600 | Ag1Cl1 | 20.829 | 8 | −25.82017 | 0.023 | 0.0000 |
| VASP | r2scan+rvv10 | 600 | Ag1Cl1 | 20.829 | 29 | −25.83056 | 0.046 | 0.0000 |
| VASP | r2scan+rvv10 (spin) | 500 | Cl4Cu3 | 20.841 | 8 | −59.62369 |  | 0.0148 |
| VASP | r2scan+rvv10 | 600 | Cl4Cu3 | 20.216 | 12 | −59.58396 | 0.021 | 0.0034 |
| VASP | r2scan+rvv10 (spin) | 500 | Cl4Cu3 | 20.216 | 18 | −59.60940 |  | 0.0207 |
| VASP | r2scan+rvv10 | 500 | Cl4Cu3 | 20.216 | 18 | −59.59872 |  | 0.0183 |
| VASP | r2scan+rvv10 (spin) | 500 | Cl4Cu3 | 20.216 | 18 | −59.60940 |  | 0.0211 |
| VASP | r2scan+rvv10 (spin) | 500 | Cl4Cu3 | 20.216 | 21 | −59.60941 |  | 0.0204 |
| VASP | r2scan+rvv10 (spin) | 600 | Cl4Cu3 | 20.216 | 48 | −59.61349 | 0.201 | 0.0224 |
| VASP | r2scan+rvv10 (spin) | 500 | Li1Cl1 | 16.998 | 10 | −14.03082 |  | 0.0000 |
| VASP | r2scan+rvv10 | 600 | Li1Cl1 | 16.451 | 10 | −14.03993 | −0.006 | 0.0000 |
| VASP | r2scan+rvv10 | 600 | Li1Cl1 | 16.451 | 35 | −14.04104 | 0.012 | 0.0000 |
| VASP | r2scan+rvv10 (spin) | 500 | Na1Cl1 | 21.943 | 10 | −13.30872 |  | 0.0000 |
| VASP | r2scan+rvv10 | 600 | Na1Cl1 | 21.407 | 8 | −13.31157 | 0.001 | 0.0000 |
| VASP | r2scan+rvv10 | 600 | Na1Cl1 | 21.407 | 22 | −13.31332 | 0.087 | 0.0000 |
| VASP | r2scan+rvv10 (spin) | 500 | K4Cu4Cl10 | 24.650 | 6 | −157.99734 |  | 0.1032 |
| VASP | r2scan+rvv10 (spin) | 600 | K4Cu4Cl10 | 24.301 | 9 | −158.03093 | −0.010 | 0.0080 |
| VASP | r2scan+rvv10 | 500 | K4Cu4Cl10 | 24.301 | 13 | −157.82145 |  | 0.0720 |
| VASP | r2scan+rvv10 (spin) | 500 | K4Cu4Cl10 | 24.301 | 13 | −158.04091 |  | 0.0328 |
| VASP | r2scan+rvv10 (spin) | 500 | K4Cu4Cl10 | 24.301 | 18 | −157.96688 |  | 0.1126 |
| VASP | r2scan+rvv10 (spin) | 500 | K4Cu4Cl10 | 24.301 | 13 | −158.04092 |  | 0.0327 |
| VASP | r2scan+rvv10 (spin) | 600 | K4Cu4Cl10 | 24.301 | 32 | −158.05545 | −0.002 | 0.0228 |
| VASP | r2scan+rvv10 | 600 | O1H2 | 650.000 | 1 | −15.06426 | −0.002 | 0.0012 |
| VASP | r2scan+rvv10 | 600 | O1H2 | 650.000 | 1 | −15.06427 | −0.002 | 0.0012 |
| VASP | r2scan+rvv10 | 600 | Cl1H1 | 975.000 | 1 | −10.09777 | −0.000 | 0.0006 |
| VASP | r2scan+rvv10 | 600 | Cl1H1 | 975.000 | 1 | −10.09776 | −0.000 | 0.0006 |
| VASP | r2scan+rvv10 (spin) | 500 | Cu8H12Cl4O12 | 10.526 | 8 | −251.14057 |  | 0.4480 |
| VASP | r2scan+rvv10 (spin) | 600 | Cu8H12Cl4O12 | 10.273 | 8 | −251.36101 | −0.036 | 0.0285 |
| VASP | r2scan+rvv10 (spin) | 600 | Cu8H12Cl4O12 | 10.273 | 22 | −251.36036 | −0.074 | 0.0290 |
| VASP | r2scan+rvv10 | 500 | Cu8H12Cl4O12 | 10.273 | 10 | −249.23923 |  | 0.5482 |
| VASP | r2scan+rvv10 (spin) | 500 | Cu8H12Cl4O12 | 10.273 | 10 | −251.34580 |  | 0.0550 |
| VASP | r2scan+rvv10 (spin) | 500 | Cu8H12Cl4O12 | 10.273 | 10 | −251.42885 |  | 0.1624 |
| VASP | r2scan+rvv10 (spin) | 500 | Cu8H12Cl4O12 | 10.273 | 10 | −251.44465 |  | 0.1645 |
| VASP | r2scan+rvv10 (spin) | 500 | Cu8H12Cl4O12 | 10.273 | 10 | −251.35067 |  | 0.1199 |
| VASP | r2scan+rvv10 (spin) | 500 | Cu8H12Cl4O12 | 10.273 | 10 | −251.50111 |  | 0.1825 |
| VASP | r2scan+rvv10 (spin) | 600 | Cu8H12Cl4O12 | 10.273 | 20 | −251.51642 | −0.126 | 0.1398 |
| VASP | r2scan+rvv10 (spin) | 500 | Na3Ag1Cl4 | 21.967 | 8 | −65.69444 |  | 0.0060 |
| VASP | r2scan+rvv10 | 600 | Na3Ag1Cl4 | 21.201 | 5 | −65.72911 | 0.034 | 0.0009 |
| VASP | r2scan+rvv10 | 600 | Na3Ag1Cl4 | 21.201 | 20 | −65.74154 | 0.104 | 0.0002 |
